# Phonons of MnF3 in DFT: MnV3Pd2F21

Calculated with VASP (r²SCAN+rVV10) and phonopy.

## The displacements

| Run | Atom | Displacement (Å) | Energy above the undisplaced cell (meV) | Restoring force over displacement (eV/Å²) | Electronic steps |
| --- | --- | --- | --- | --- | --- |
| 1 | F 1 | 0.0114 0.0000 −0.0164 | 2.28 | 7.502 | 23 |
| 2 | F 1 | 0.0177 0.0044 0.0081 | 1.90 | 4.853 | 22 |
| 3 | F 1 | −0.0055 −0.0175 0.0080 | 1.94 | 5.363 | 22 |
| 4 | F 13 | 0.0114 0.0000 −0.0164 | 1.50 | 2.741 | 22 |
| 5 | F 13 | 0.0177 0.0044 0.0081 | 3.27 | 11.253 | 18 |
| 6 | F 13 | −0.0055 −0.0175 0.0080 | 1.96 | 4.984 | 22 |
| 7 | F 25 | 0.0114 0.0000 −0.0164 | 2.63 | 7.543 | 22 |
| 8 | F 25 | 0.0177 0.0044 0.0081 | 1.84 | 3.965 | 22 |
| 9 | F 25 | −0.0055 −0.0175 0.0080 | 3.55 | 14.080 | 23 |
| 10 | Mn 73 | 0.0114 0.0000 −0.0164 | 5.00 | 20.230 | 22 |
| 11 | Mn 73 | 0.0177 0.0044 0.0081 | 5.44 | 22.257 | 22 |
| 12 | Mn 73 | −0.0055 −0.0175 0.0080 | 4.67 | 18.640 | 22 |
| 13 | Mn 85 | 0.0114 0.0000 −0.0164 | 4.97 | 20.150 | 22 |
| 14 | Mn 85 | 0.0177 0.0044 0.0081 | 5.61 | 23.244 | 22 |
| 15 | Mn 85 | −0.0055 −0.0175 0.0080 | 7.55 | 33.101 | 22 |
| 16 | F 1 | −0.0114 0.0000 0.0164 | 2.63 | 7.526 | 22 |
| 17 | F 1 | −0.0177 −0.0044 −0.0081 | 1.94 | 4.833 | 22 |
| 18 | F 1 | 0.0055 0.0175 −0.0080 | 2.10 | 5.399 | 22 |
| 19 | F 13 | −0.0114 0.0000 0.0164 | 1.51 | 2.753 | 22 |
| 20 | F 13 | −0.0177 −0.0044 −0.0081 | 3.25 | 11.640 | 22 |
| 21 | F 13 | 0.0055 0.0175 −0.0080 | 1.94 | 4.992 | 22 |
| 22 | F 25 | −0.0114 0.0000 0.0164 | 2.29 | 7.478 | 22 |
| 23 | F 25 | −0.0177 −0.0044 −0.0081 | 1.65 | 3.972 | 22 |
| 24 | F 25 | 0.0055 0.0175 −0.0080 | 4.26 | 15.568 | 22 |
| 25 | Mn 73 | −0.0114 0.0000 0.0164 | 5.00 | 20.217 | 22 |
| 26 | Mn 73 | −0.0177 −0.0044 −0.0081 | 5.44 | 22.271 | 22 |
| 27 | Mn 73 | 0.0055 0.0175 −0.0080 | 4.67 | 18.631 | 22 |
| 28 | Mn 85 | −0.0114 0.0000 0.0164 | 4.97 | 20.151 | 22 |
| 29 | Mn 85 | −0.0177 −0.0044 −0.0081 | 5.61 | 23.249 | 22 |
| 30 | Mn 85 | 0.0055 0.0175 −0.0080 | 7.55 | 33.107 | 22 |

## The run that the report quotes

```
DAV:  16    -0.862803079673E+03   -0.44473E-03   -0.17547E-03 33688   0.313E-01    0.533E-02
DAV:  17    -0.862802989892E+03    0.89780E-04   -0.16932E-04 34768   0.821E-02    0.283E-02
DAV:  18    -0.862803008441E+03   -0.18549E-04   -0.28267E-05 23312   0.481E-02    0.995E-03
DAV:  19    -0.862803059348E+03   -0.50907E-04   -0.67438E-06 15120   0.291E-02    0.654E-03
DAV:  20    -0.862803051651E+03    0.76971E-05   -0.37083E-06 12672   0.152E-02    0.220E-03
DAV:  21    -0.862803058189E+03   -0.65384E-05   -0.22098E-06 12216   0.141E-02    0.155E-03
DAV:  22    -0.862803058596E+03   -0.40719E-06   -0.14513E-06 11912   0.887E-03
   1 F= -.86280306E+03 E0= -.86280306E+03  d E =-.392738E-05  mag=    96.0001
```

```
  FREE ENERGIE OF THE ION-ELECTRON SYSTEM (eV)
  ---------------------------------------------------
  free  energy   TOTEN  =      -862.80305860 eV

  energy  without entropy=     -862.80305467  energy(sigma->0) =     -862.80305663
 POSITION                                       TOTAL-FORCE (eV/Angst)
 -----------------------------------------------------------------------------------
      4.85030     -7.62086      7.92563         0.009282      0.004776     -0.013091
      7.95470     -2.69235      3.43785         0.004078     -0.014731     -0.003270
      7.95470     -7.62086      3.43785         0.002875     -0.011536     -0.002170
     11.05910     -2.69235     -1.04993         0.008300     -0.012908     -0.008957
      6.71507     -5.15661     -1.06360         0.007512     -0.010985     -0.007214
      9.81948     -0.22810     -5.55138         0.006851     -0.008686     -0.005743
      3.61067     -5.15661      3.42418         0.008506     -0.011708     -0.006690
      6.71507     -0.22810     -1.06360         0.006686     -0.010196     -0.008262
      2.37104     -2.69235     -1.07728         0.011222     -0.006372     -0.006146
      2.37104     -7.62086     -1.07728         0.007770     -0.011264     -0.007516
      5.47544     -2.69235     -5.56506         0.007851     -0.008452     -0.005039
     -0.73336     -7.62086      3.41050         0.006597     -0.012912     -0.009002
      9.46416     -5.50202     -1.09459         0.002622     -0.001431      0.000636
      6.35976     -0.57351      3.39319        -0.014493     -0.006303     -0.003894
      6.35976     -5.50202      3.39319         0.005272     -0.005188      0.009889
      9.46416     -0.57351     -1.09459        -0.000208     -0.000951     -0.001850
      5.12013     -3.03777     -1.10827        -0.001392     -0.001868     -0.001432
      5.12013     -7.96627     -1.10827        -0.000483     -0.001735     -0.000618
      8.22454     -3.03777     -5.59605        -0.001229     -0.002040     -0.000724
      2.01573     -7.96627      3.37951         0.003295     -0.001924      0.002419
      0.77610     -0.57351     -1.12194         0.025349      0.045832      0.000361
      0.77610     -5.50202     -1.12194         0.001654     -0.005656      0.000261
      3.88050     -0.57351     -5.60972        -0.001187     -0.001011      0.000300
      3.88050     -5.50202     -5.60972        -0.000305     -0.002571     -0.000369
      9.10885     -0.22810      3.36219         0.001612      0.172972     -0.110789
      9.10885     -5.15661      3.36219        -0.005420     -0.012355      0.006916
     12.21326     -0.22810     -1.12558        -0.007947     -0.010024      0.007229
     12.21326     -5.15661     -1.12558        -0.005382     -0.020070      0.006530
      7.86923     -7.62086     -1.13926        -0.007599     -0.009987      0.006742
      4.76482     -2.69235      3.34852        -0.007570     -0.013386      0.008490
      4.76482     -7.62086      3.34852        -0.003280     -0.008618      0.009283
      7.86923     -2.69235     -1.13926        -0.007529     -0.010830      0.006380
      3.52519     -5.15661     -1.15294        -0.006915     -0.010884      0.006909
      6.62960     -0.22810     -5.64071        -0.007481     -0.010358      0.007032
      0.42079     -5.15661      3.33484        -0.007055     -0.011221      0.007490
      3.52519     -0.22810     -1.15294        -0.010289     -0.011806      0.007551
      3.21262     -7.16467      5.59241        -0.004065      0.013979      0.007558
      6.31702     -2.23616      1.10463        -0.008782      0.007334      0.004713
      6.31702     -7.16467      1.10463        -0.007541      0.011824      0.008648
      9.42143     -2.23616     -3.38315        -0.007631      0.009047      0.006231
      5.07739     -4.70041     -3.39682        -0.007803      0.009314      0.006362
      8.18180      0.22810     -7.88460        -0.008702      0.010225      0.005524
      1.97299     -4.70041      1.09095        -0.006823      0.008605      0.006906
      5.07739      0.22810     -3.39682        -0.008541      0.011718      0.007921
     10.66106      0.22810      1.11831        -0.006771      0.025743      0.001368
     10.66106     -4.70041      1.11831        -0.007001      0.007107      0.004591
     13.76546      0.22810     -3.36947        -0.012466      0.008772      0.011574
      7.55665     -4.70041      5.60608        -0.011265      0.005421      0.010485
      7.91196      0.57351      1.14930         0.024452      0.049318     -0.000249
      7.91196     -4.35500      1.14930         0.000450      0.000663      0.000522
     11.01637      0.57351     -3.33848        -0.000561      0.002286      0.001169
      4.80756     -4.35500      5.63707         0.002417     -0.002471      0.001139
      6.67233     -6.81925     -3.35216        -0.001134      0.001329     -0.000909
      3.56793     -1.89074      1.13562         0.003428      0.001377      0.002969
      3.56793     -6.81925      1.13562        -0.001021      0.001147     -0.000211
      6.67233     -1.89074     -3.35216        -0.000322      0.001586     -0.000084
      2.32830     -4.35500     -3.36583         0.003027      0.001805      0.001394
      2.32830     -9.28351     -3.36583         0.000218      0.002383     -0.001093
     -0.77610     -4.35500      1.12194         0.006008     -0.001901      0.010846
     -0.77610     -9.28351      1.12194        -0.013909     -0.003078     -0.002880
      8.26727     -4.70041     -3.30749         0.007930      0.010585     -0.007024
      5.16287      0.22810      1.18029         0.004515      0.009623     -0.006407
      5.16287     -4.70041      1.18029         0.007745      0.010320     -0.006480
      8.26727      0.22810     -3.30749         0.007345      0.011102     -0.006973
      3.92324     -2.23616     -3.32117         0.007140      0.011576     -0.007226
      3.92324     -7.16467     -3.32117         0.007265      0.010686     -0.007645
      0.81884     -2.23616      1.16661         0.011458      0.012934     -0.004764
      0.81884     -7.16467      1.16661         0.007210      0.008222     -0.005626
      6.40250     -7.16467      5.68174         0.019543      0.221337     -0.145840
      9.50690     -2.23616      1.19396         0.009332      0.001755     -0.007476
      9.50690     -7.16467      1.19396         0.006876      0.011535     -0.006821
     12.61131     -2.23616     -3.29381         0.009419      0.009328     -0.007174
     10.86008     -6.16064      0.03419        -0.006052      0.000981      0.009602
      7.75568     -1.23213      4.52197         0.043958      0.042920     -0.047799
      7.75568     -6.16064      4.52197         0.044688      0.043647     -0.048472
     10.86008     -1.23213      0.03419        -0.006219      0.001130      0.009520
      6.51605     -3.69638      0.02051         0.001170      0.004129      0.002295
      9.62045      1.23213     -4.46726         0.000847     -0.002940     -0.002251
      3.41165     -3.69638      4.50829        -0.002903      0.004757     -0.002065
      6.51605      1.23213      0.02051         0.007092     -0.016750      0.010031
      2.17202     -1.23213      0.00684         0.006677     -0.016200      0.009575
      2.17202     -6.16064      0.00684        -0.002956      0.004510     -0.002202
      5.27642     -1.23213     -4.48094         0.000919     -0.003010     -0.002257
      5.27642     -6.16064     -4.48094         0.001050      0.004070      0.002110
      9.31339      1.24962      2.27011        -0.159362     -0.565993      0.308930
      9.30788     -3.69638      2.27808        -0.000643      0.017879     -0.000663
     12.41228      1.23213     -2.20970         0.005668     -0.007241     -0.007227
     12.41228     -3.69638     -2.20970        -0.000526      0.018232     -0.000721
      8.06825     -6.16064     -2.22337        -0.003100     -0.000352      0.001588
      4.96385     -1.23213      2.26440         0.008757      0.005015      0.003206
      4.96385     -6.16064      2.26440        -0.004204      0.002237     -0.009512
      8.06825     -1.23213     -2.22337         0.000193     -0.000049      0.002189
      3.72422     -3.69638     -2.23705        -0.003026     -0.000213      0.001410
      3.72422     -8.62489     -2.23705         0.000347     -0.000016      0.002119
      0.61981     -3.69638      2.25073        -0.004279      0.002141     -0.009458
      0.61981     -8.62489      2.25073         0.008889      0.004967      0.003370
 -----------------------------------------------------------------------------------
    total drift:                                0.000371     -0.001315      0.000748
```

## Frequencies at the wave vectors that the supercell holds, in THz

(0.000, 0.333, 0.333): 1.93 2.13 3.69 3.94 4.44 5.10 5.46 5.87 6.40 6.64 7.06 7.77 7.87 7.97 9.03 10.33 10.74 12.07 13.09 13.74 15.14 16.19 17.55 17.67

(−0.250, 0.333, −0.167): 2.43 2.88 3.83 4.08 4.33 5.14 5.55 5.84 6.15 6.39 6.87 7.20 7.91 8.29 9.22 9.77 10.09 11.01 13.42 14.23 14.70 15.61 17.61 17.95

(0.500, 0.333, 0.333): 2.45 2.92 3.20 4.04 4.29 4.63 5.20 5.83 6.30 6.86 7.72 8.04 8.07 8.42 8.76 9.17 9.81 10.18 13.36 14.68 14.98 15.44 17.80 18.18

(−0.250, 0.000, 0.500): 2.81 3.21 3.74 3.89 4.18 5.31 5.36 5.87 6.22 6.42 7.07 7.38 7.98 8.29 9.36 9.86 10.24 10.76 13.23 14.04 14.87 15.43 17.73 17.99

(0.500, 0.000, 0.000): 2.90 3.19 3.48 3.71 4.30 4.51 5.27 5.77 6.78 7.49 7.83 7.85 8.31 8.43 8.63 9.71 9.91 10.83 13.46 13.55 15.03 15.11 17.99 18.16

(−0.250, −0.333, 0.167): 3.03 3.25 3.36 3.81 5.05 5.15 5.39 5.52 6.07 6.17 7.25 7.37 8.20 8.40 9.49 9.91 10.81 11.27 13.15 13.60 14.80 15.02 17.66 17.76
